# Searches of neighbouring compositions: Co3Mo5F26

DFT here is VASP in r²SCAN+rVV10. “The potential” is a learned interatomic potential.

CoMo3F12, as DFT relaxed it:
P-1; a 5.079, b 5.517, c 14.962, α 98.5, β 90.7, γ 90.0
Co 2i 0.753 0.745 0.876
Mo 2i 0.753 0.745 0.628
Mo 2i 0.253 0.245 0.626
Mo 2i 0.253 0.245 0.878
F 2i 0.559 0.068 0.913
F 2i 0.103 0.253 0.001
F 2i 0.072 0.934 0.841
F 2i 0.923 0.081 0.666
F 2i 0.088 0.581 0.666
F 2i 0.950 0.423 0.839
F 2i 0.609 0.735 0.752
F 2i 0.567 0.442 0.089
F 2i 0.412 0.234 0.752
F 2i 0.579 0.089 0.414
F 2i 0.095 0.249 0.500
F 2i 0.583 0.410 0.586
Co has 6 F at 1.98–2.05 Å; Mo has 6 F at 1.95–2.07 Å.

The relaxation of CoMo3F12 on the coarser k-mesh, printed by the script:
step   energy/eV  volume/Å³  force/(eV/Å)  pressure/GPa  cycles
   1  -337.15966     430.57        0.3632          1.33      42
   2  -337.21136    422.001        0.3735         1.669      36
   3  -337.29136    413.344        0.1442         0.416      34
   4  -337.29433    416.096        0.0662        -0.091      22
   5  -337.29722     416.74        0.0507        -0.221      36
   6  -337.29917    414.596        0.0106         0.067      16

VASP's OSZICAR for CoMo3F12, on the final 7×6×3 k-mesh:
       N       E                     dE             d eps       ncg     rms          rms(c)
DAV:   1     0.570312158897E+04    0.57031E+04   -0.17094E+05 94112   0.268E+03
DAV:   2     0.455110933065E+03   -0.52480E+04   -0.48600E+04 76008   0.136E+03
DAV:   3    -0.429574018803E+03   -0.88468E+03   -0.85414E+03 94208   0.548E+02
DAV:   4    -0.496752195049E+03   -0.67178E+02   -0.62591E+02 94208   0.154E+02
DAV:   5    -0.503591400512E+03   -0.68392E+01   -0.62245E+01 89488   0.363E+01
DAV:   6    -0.505130896148E+03   -0.15395E+01   -0.14284E+01 94104   0.139E+01    0.501E+01
DAV:   7    -0.362406991278E+03    0.14272E+03   -0.96244E+01 83520   0.157E+02    0.634E+01
DAV:   8    -0.338832125419E+03    0.23575E+02   -0.27178E+01 91264   0.120E+02    0.204E+01
DAV:   9    -0.335057146960E+03    0.37750E+01   -0.28193E+01 89512   0.372E+01    0.126E+01
DAV:  10    -0.336047094580E+03   -0.98995E+00   -0.38324E+00 91648   0.126E+01    0.117E+01
DAV:  11    -0.336580714942E+03   -0.53362E+00   -0.61987E-01 91088   0.742E+00    0.944E+00
DAV:  12    -0.337033478496E+03   -0.45276E+00   -0.14521E+00 89488   0.143E+01    0.476E+00
DAV:  13    -0.337196648517E+03   -0.16317E+00   -0.23092E-01 92144   0.543E+00    0.354E+00
DAV:  14    -0.337304704519E+03   -0.10806E+00   -0.15936E-01 87664   0.433E+00    0.173E+00
DAV:  15    -0.337310450847E+03   -0.57463E-02   -0.64033E-02 91560   0.255E+00    0.100E+00
DAV:  16    -0.337315447322E+03   -0.49965E-02   -0.31306E-02 91544   0.154E+00    0.754E-01
DAV:  17    -0.337318232183E+03   -0.27849E-02   -0.23257E-02 91464   0.165E+00    0.561E-01
DAV:  18    -0.337319351095E+03   -0.11189E-02   -0.11904E-02 90144   0.118E+00    0.405E-01
DAV:  19    -0.337320050877E+03   -0.69978E-03   -0.25040E-02 89048   0.188E+00    0.207E-01
DAV:  20    -0.337320879165E+03   -0.82829E-03   -0.86305E-03 86712   0.832E-01    0.138E-01
DAV:  21    -0.337321124047E+03   -0.24488E-03   -0.93996E-04 75688   0.401E-01    0.875E-02
DAV:  22    -0.337321299202E+03   -0.17515E-03   -0.37187E-04 52248   0.207E-01    0.528E-02
DAV:  23    -0.337321392432E+03   -0.93230E-04   -0.39024E-04 47640   0.165E-01    0.386E-02
DAV:  24    -0.337321459737E+03   -0.67305E-04   -0.49119E-04 41264   0.160E-01    0.307E-02
DAV:  25    -0.337321501446E+03   -0.41709E-04   -0.94052E-04 47728   0.232E-01    0.273E-02
DAV:  26    -0.337321521326E+03   -0.19880E-04   -0.29729E-04 47392   0.131E-01    0.200E-02
DAV:  27    -0.337321531437E+03   -0.10111E-04   -0.87114E-05 36824   0.768E-02    0.180E-02
DAV:  28    -0.337321538218E+03   -0.67808E-05   -0.22600E-05 32216   0.414E-02
   1 F= -.33732154E+03 E0= -.33730067E+03  d E =-.417427E-01  mag=    21.9998

CoMo3F16, as DFT relaxed it:
P1; a 5.236, b 5.389, c 10.578, α 103.7, β 90.6, γ 90.1
Co 0.920 0.578 0.995
Mo 0.655 0.640 0.674
Mo 0.157 0.991 0.318
Mo 0.420 0.078 0.997
F 0.523 0.965 0.809
F 0.805 0.480 0.812
F 0.041 0.691 0.176
F 0.319 0.181 0.185
F 0.358 0.510 0.718
F 0.945 0.833 0.697
F 0.874 0.147 0.273
F 0.462 0.827 0.296
F 0.241 0.365 0.958
F 0.107 0.882 0.959
F 0.730 0.280 0.034
F 0.595 0.787 0.033
F 0.507 0.786 0.550
F 0.775 0.363 0.553
F 0.006 0.831 0.433
F 0.272 0.264 0.447
Co has 6 F at 1.97–2.03 Å; Mo has 6 F at 1.82–2.11 Å.

The relaxation of CoMo3F16 on the coarser k-mesh, printed by the script:
step   energy/eV  volume/Å³  force/(eV/Å)  pressure/GPa  cycles
   1  -191.08273    294.154        0.5812         1.622      42
   2  -191.09073    288.309        0.5765         1.919      22
   3   -191.1499    288.271        0.0501        -0.124      28
   4  -191.14583    287.081        0.1077        -0.061      27
   5  -191.15273    287.232        0.0234         0.082      21
   6   -191.1524     287.59        0.0215         0.012      21
   7  -191.15304    287.778        0.0075         0.045      12
   8  -191.23654    287.778        0.2251         0.125      47
   9  -191.22902    293.571        0.2339        -0.304      14
  10  -191.23533    287.778        0.2003        -0.118      44
  11  -191.22785     282.06        0.2191         0.584      23
  12  -191.24637     286.69        0.0595        -0.011      21
  13  -191.25175    287.174        0.0303         0.131      21
  14  -191.25302    288.571        0.0105         0.023      14
  15  -191.25271     290.04        0.0077        -0.123      21

VASP's OSZICAR for CoMo3F16, on the final 5×5×3 k-mesh:
       N       E                     dE             d eps       ncg     rms          rms(c)
DAV:   1     0.280984678905E+04    0.28098E+04   -0.10448E+05 34710   0.232E+03
DAV:   2     0.746388908463E+02   -0.27352E+04   -0.25387E+04 26615   0.120E+03
DAV:   3    -0.281373593262E+03   -0.35601E+03   -0.34803E+03 34230   0.362E+02
DAV:   4    -0.298316019938E+03   -0.16942E+02   -0.16272E+02 33090   0.927E+01
DAV:   5    -0.299428449731E+03   -0.11124E+01   -0.10353E+01 31570   0.165E+01
DAV:   6    -0.299599715238E+03   -0.17127E+00   -0.16343E+00 30585   0.592E+00    0.404E+01
DAV:   7    -0.210538500079E+03    0.89061E+02   -0.60694E+01 30390   0.133E+02    0.482E+01
DAV:   8    -0.194054534298E+03    0.16484E+02   -0.16631E+01 32190   0.143E+02    0.173E+01
DAV:   9    -0.190230798313E+03    0.38237E+01   -0.16190E+01 33560   0.373E+01    0.150E+01
DAV:  10    -0.190361102134E+03   -0.13030E+00   -0.27247E+00 31060   0.201E+01    0.103E+01
DAV:  11    -0.190645192297E+03   -0.28409E+00   -0.36774E-01 32935   0.648E+00    0.923E+00
DAV:  12    -0.191054208356E+03   -0.40902E+00   -0.16190E+00 31080   0.172E+01    0.399E+00
DAV:  13    -0.191171066216E+03   -0.11686E+00   -0.25322E-01 32795   0.645E+00    0.271E+00
DAV:  14    -0.191231424783E+03   -0.60359E-01   -0.83847E-02 32675   0.533E+00    0.120E+00
DAV:  15    -0.191232694316E+03   -0.12695E-02   -0.30502E-02 32870   0.202E+00    0.819E-01
DAV:  16    -0.191238223587E+03   -0.55293E-02   -0.19922E-02 33465   0.150E+00    0.528E-01
DAV:  17    -0.191240088236E+03   -0.18646E-02   -0.11733E-02 33145   0.143E+00    0.421E-01
DAV:  18    -0.191241766140E+03   -0.16779E-02   -0.17379E-02 33215   0.161E+00    0.303E-01
DAV:  19    -0.191243376321E+03   -0.16102E-02   -0.25163E-02 32515   0.190E+00    0.196E-01
DAV:  20    -0.191244257413E+03   -0.88109E-03   -0.32460E-03 32810   0.447E-01    0.167E-01
DAV:  21    -0.191244835515E+03   -0.57810E-03   -0.26102E-03 26785   0.475E-01    0.141E-01
DAV:  22    -0.191245395403E+03   -0.55989E-03   -0.26729E-03 26160   0.396E-01    0.133E-01
DAV:  23    -0.191246164027E+03   -0.76862E-03   -0.61818E-03 28835   0.572E-01    0.126E-01
DAV:  24    -0.191247355383E+03   -0.11914E-02   -0.29990E-02 28710   0.128E+00    0.125E-01
DAV:  25    -0.191247996426E+03   -0.64104E-03   -0.95435E-04 26310   0.213E-01    0.113E-01
DAV:  26    -0.191249019456E+03   -0.10230E-02   -0.18994E-02 29405   0.993E-01    0.101E-01
DAV:  27    -0.191249990962E+03   -0.97151E-03   -0.26919E-02 30620   0.118E+00    0.101E-01
DAV:  28    -0.191250590188E+03   -0.59923E-03   -0.15071E-03 27285   0.397E-01    0.820E-02
DAV:  29    -0.191251254111E+03   -0.66392E-03   -0.21779E-02 27780   0.105E+00    0.776E-02
DAV:  30    -0.191251749133E+03   -0.49502E-03   -0.17817E-03 25285   0.328E-01    0.617E-02
DAV:  31    -0.191251945088E+03   -0.19596E-03   -0.37614E-02 29590   0.145E+00    0.606E-02
DAV:  32    -0.191252599205E+03   -0.65412E-03   -0.31820E-03 29290   0.433E-01    0.357E-02
DAV:  33    -0.191252689948E+03   -0.90743E-04   -0.46982E-04 21695   0.183E-01    0.233E-02
DAV:  34    -0.191252751784E+03   -0.61835E-04   -0.21625E-03 20085   0.357E-01    0.194E-02
DAV:  35    -0.191252800083E+03   -0.48299E-04   -0.13800E-03 20610   0.278E-01    0.143E-02
DAV:  36    -0.191252749585E+03    0.50498E-04   -0.20560E-03 20835   0.356E-01    0.276E-02
DAV:  37    -0.191252804670E+03   -0.55086E-04   -0.39431E-04 17615   0.153E-01    0.172E-02
DAV:  38    -0.191252819432E+03   -0.14762E-04   -0.13715E-04 14750   0.899E-02    0.134E-02
DAV:  39    -0.191252821578E+03   -0.21462E-05   -0.17698E-05 10560   0.429E-02
   1 F= -.19125282E+03 E0= -.19125282E+03  d E =-.174007E-12  mag=     7.0000

Co2Mo3F18, as DFT relaxed it:
C2; a 10.644, b 8.455, c 13.504, α 90.0, β 106.5, γ 90.0
Co 4c 0.164 0.332 0.163
Co 2b 0.000 0.834 0.500
Co 2a 0.000 0.841 0.000
Mo 4c 0.666 0.666 0.420
Mo 4c 0.999 0.666 0.249
Mo 4c 0.167 0.172 0.909
F 4c 0.695 0.324 0.565
F 4c 0.534 0.502 0.405
F 4c 0.026 0.671 0.398
F 4c 0.310 0.662 0.439
F 4c 0.121 0.823 0.263
F 4c 0.790 0.516 0.423
F 4c 0.872 0.516 0.234
F 4c 0.045 0.324 0.401
F 4c 0.863 0.169 0.232
F 4c 0.862 0.823 0.234
F 4c 0.131 0.505 0.261
F 4c 0.142 0.175 0.269
F 4c 0.694 0.330 0.067
F 4c 0.534 0.511 0.907
F 4c 0.024 0.675 0.899
F 4c 0.972 0.335 0.100
F 4c 0.803 0.506 0.924
F 4c 0.696 0.675 0.061
Co has 6 F at 1.98–2.07 Å; Mo has 6 F at 1.82–2.00 Å.

The relaxation of Co2Mo3F18 on the coarser k-mesh, printed by the script:
step   energy/eV  volume/Å³  force/(eV/Å)  pressure/GPa  cycles
   1  -435.42552    594.875        0.7523         1.635       5
   2  -435.41766    583.056        0.7769         2.567      52
   3  -435.55447    589.311        0.0654        -0.114       5
   4  -435.55453    588.092        0.0657        -0.122      30
   5  -435.53172    588.092        0.2061        -0.118       5
   6  -435.52551    576.407        0.0569         0.774       5
   7  -435.53099    593.118         0.147        -0.484      30
   8  -435.54759    582.631        0.0387         0.403      28

VASP's OSZICAR for Co2Mo3F18, on the final 4×4×2 k-mesh:
       N       E                     dE             d eps       ncg     rms          rms(c)
DAV:   1    -0.435563676888E+03   -0.43556E+03   -0.71409E-04 25620   0.281E-01    0.162E-01
DAV:   2    -0.435563609009E+03    0.67879E-04   -0.55530E-04 23490   0.647E-02    0.654E-02
DAV:   3    -0.435563641369E+03   -0.32360E-04   -0.83612E-05 13650   0.468E-02    0.173E-02
DAV:   4    -0.435563648501E+03   -0.71317E-05   -0.98662E-06 10785   0.389E-02    0.184E-02
DAV:   5    -0.435563649340E+03   -0.83961E-06   -0.93512E-06 10140   0.435E-02
   1 F= -.43556365E+03 E0= -.43555952E+03  d E =-.824927E-02  mag=    20.0000

MoF5, as DFT relaxed it:
C2/m; a 9.350, b 14.073, c 4.918, α 90.0, β 98.9, γ 90.0
Mo 4g 0.500 0.293 0.000
Mo 4i 0.739 0.000 0.257
F 4i 0.871 0.000 0.570
F 4i 0.657 0.000 0.897
F 8j 0.625 0.905 0.363
F 8j 0.873 0.898 0.132
F 8j 0.613 0.312 0.331
F 8j 0.382 0.203 0.124
Mo has 6 F at 1.82–2.06 Å.

The relaxation of MoF5 on the coarser k-mesh, printed by the script:
step   energy/eV  volume/Å³  force/(eV/Å)  pressure/GPa  cycles
   1  -227.42197    336.097        0.3193        -0.066      19
   2   -227.4402    329.417        0.3226         0.315      13
   3  -227.47155    322.294        0.1701         0.378      12
   4  -227.47952    319.038        0.0516         0.145      13
   5  -227.48016     319.72        0.0198        -0.055      12

VASP's OSZICAR for MoF5, on the final 5×3×3 k-mesh:
       N       E                     dE             d eps       ncg     rms          rms(c)
DAV:   1     0.357431077683E+04    0.35743E+04   -0.11745E+05  8570   0.184E+03
DAV:   2     0.180819427844E+03   -0.33935E+04   -0.30755E+04  9600   0.116E+03
DAV:   3    -0.337419058643E+03   -0.51824E+03   -0.50827E+03 13440   0.384E+02
DAV:   4    -0.356740006955E+03   -0.19321E+02   -0.18779E+02 13420   0.933E+01
DAV:   5    -0.357394008329E+03   -0.65400E+00   -0.63735E+00 13750   0.142E+01
DAV:   6    -0.357423262249E+03   -0.29254E-01   -0.28820E-01 13590   0.286E+00    0.375E+01
DAV:   7    -0.238393654556E+03    0.11903E+03   -0.16502E+01 12980   0.445E+01    0.223E+01
DAV:   8    -0.228171667408E+03    0.10222E+02   -0.59059E+01 15840   0.582E+01    0.158E+01
DAV:   9    -0.227459060412E+03    0.71261E+00   -0.75471E+00 13050   0.218E+01    0.118E+01
DAV:  10    -0.228065584065E+03   -0.60652E+00   -0.59529E-01 14090   0.698E+00    0.112E+01
DAV:  11    -0.227411615837E+03    0.65397E+00   -0.15913E+00 14140   0.134E+01    0.419E+00
DAV:  12    -0.227496572337E+03   -0.84956E-01   -0.61314E-01 12640   0.571E+00    0.166E+00
DAV:  13    -0.227477514694E+03    0.19058E-01   -0.97997E-02 12960   0.283E+00    0.427E-01
DAV:  14    -0.227479838324E+03   -0.23236E-02   -0.10725E-02 12510   0.659E-01    0.220E-01
DAV:  15    -0.227479745051E+03    0.93273E-04   -0.40838E-04 13620   0.211E-01    0.115E-01
DAV:  16    -0.227479774218E+03   -0.29167E-04   -0.14946E-04 12940   0.754E-02    0.884E-02
DAV:  17    -0.227479740436E+03    0.33782E-04   -0.24707E-04 12680   0.128E-01    0.112E-02
DAV:  18    -0.227479740321E+03    0.11436E-06   -0.11231E-05  6030   0.339E-02
   1 F= -.22747974E+03 E0= -.22747974E+03  d E =-.670457E-17  mag=     4.0002

MoF6, as DFT relaxed it:
R-3; a 4.899, b 4.899, c 13.479, α 90.0, β 90.0, γ 120.0
Mo 3a 0.000 0.000 0.000
F 18f 0.972 0.638 0.255
Mo has 6 F at 1.83 Å.

The relaxation of MoF6 on the coarser k-mesh, printed by the script:
step  energy/eV  volume/Å³  force/(eV/Å)  pressure/GPa  cycles
   1   -62.4338     98.419        0.0181         -0.54      10
   2  -62.44018     96.464        0.0314        -0.259       9
   3   -62.4471     91.988        0.0228         0.355       9
   4  -62.44842     93.389        0.0048        -0.015      11

VASP's OSZICAR for MoF6, on the final 6×6×5 k-mesh:
       N       E                     dE             d eps       ncg     rms          rms(c)
DAV:   1    -0.626810784586E+02   -0.62681E+02   -0.11078E+00  8696   0.156E+01    0.341E+00
DAV:   2    -0.624874735457E+02    0.19360E+00   -0.55349E-01 11240   0.139E+01    0.152E+00
DAV:   3    -0.624473236940E+02    0.40150E-01   -0.59537E-02 10800   0.454E+00    0.550E-01
DAV:   4    -0.624483179270E+02   -0.99423E-03   -0.59743E-03  9352   0.652E-01    0.234E-01
DAV:   5    -0.624484992974E+02   -0.18137E-03   -0.55137E-04 10266   0.222E-01    0.425E-02
DAV:   6    -0.624484976413E+02    0.16561E-05   -0.27974E-05 11008   0.799E-02    0.165E-02
DAV:   7    -0.624485022825E+02   -0.46412E-05   -0.42277E-06  5686   0.271E-02    0.305E-03
DAV:   8    -0.624485028664E+02   -0.58389E-06   -0.13812E-06  4824   0.190E-02
   1 F= -.62448503E+02 E0= -.62448503E+02  d E =-.150917E-52

The lowest states of the two searches for MoF5, in the potential:
group    atoms  Å³/atom  meV/atom
C2/m        24    13.83       0.0
C2/m        24    13.86       0.0
P21/c       24    14.15       1.5
P21/c       24    14.15       1.5
P21/c       24    14.05       1.9
P21/c       24    14.06       1.9
P21/c       24    13.85       2.1
P21/c       24    13.85       2.1
P21/c       24    14.44       2.9
P21/c       24    14.45       2.9
P212121     24    14.16       2.9
P212121     24    14.16       2.9

The lowest of them:
P-1; a 5.024, b 8.488, c 8.490, α 112.5, β 94.0, γ 94.0
Mo 2i 0.753 0.740 0.241
Mo 2i 0.500 0.795 0.705
F 2i 0.052 0.868 0.368
F 2i 0.630 0.771 0.475
F 2i 0.630 0.975 0.271
F 2i 0.861 0.533 0.220
F 2i 0.860 0.719 0.033
F 2i 0.595 0.335 0.834
F 2i 0.182 0.708 0.579
F 2i 0.182 0.079 0.208
F 2i 0.622 0.589 0.678
F 2i 0.622 0.178 0.089
Mo has 6 F at 1.80–2.05 Å.

The lowest states of the two searches for MoF3, in the potential:
group    atoms  Å³/atom  meV/atom
R-3c         8    13.79       0.0
R-3c         8    13.78       0.0
P21/c       32    14.06       3.0
C2/c        24    14.16       3.9
C2/c        24    14.17       3.9
Pnma        16    14.31       5.3
Pnma        16    14.31       5.3
P-31c       16    13.28       7.2
P-31c       16    13.28       7.2
P21/m       48    14.58       8.1
P42/nmc     32    14.66       9.0
Im-3        16    14.85      11.1

The lowest of them:
R-3c; a 5.148, b 5.148, c 14.412, α 90.0, β 90.0, γ 120.0
Mo 6b 0.333 0.667 0.167
F 18e 0.667 0.974 0.083
Mo has 6 F at 2.04 Å.

The lowest states of the two searches for CoMo3F12, in the potential:
group  atoms  Å³/atom  meV/atom
P-1       32    13.46       0.0
P-1       32    13.46       0.0
P1        48    13.46       0.3
P21/c     32    13.44       0.4
P21/c     32    13.44       0.4
P1        48    13.45       0.8
P1        48    13.45       0.8
P-1       48    13.44       0.9
P-1       48    13.44       0.9
P-1       48    13.46       1.3
P-1       48    13.47       1.3
P1        48    13.63       1.8

The lowest of them:
P-1; a 5.154, b 5.563, c 15.119, α 83.4, β 89.6, γ 90.0
Co 2i 0.249 0.256 0.875
Mo 2i 0.249 0.256 0.628
Mo 2i 0.748 0.756 0.626
Mo 2i 0.749 0.755 0.878
F 2i 0.452 0.943 0.909
F 2i 0.882 0.749 0.001
F 2i 0.940 0.052 0.844
F 2i 0.072 0.930 0.661
F 2i 0.922 0.431 0.660
F 2i 0.042 0.568 0.842
F 2i 0.381 0.264 0.751
F 2i 0.442 0.543 0.092
F 2i 0.609 0.764 0.751
F 2i 0.427 0.920 0.410
F 2i 0.887 0.751 0.500
F 2i 0.425 0.580 0.590
Co has 6 F at 1.99–2.05 Å; Mo has 6 F at 1.94–2.06 Å.

The lowest states of the two searches for CoMo3F15, in the potential:
group  atoms  Å³/atom  meV/atom
P1        38    14.87       0.0
P1        38    14.43       1.5
P1        38    14.43       1.5
P1        19    14.46       1.5
P1        19    14.46       1.5
P1        38    13.96       2.9
P-1       38    14.66       3.3
P-1       38    14.68       3.3
P-1       38    14.65       3.3
P-1       38    14.66       3.3
P1        19    14.70       4.1
P1        19    14.02       5.5

The lowest of them:
P1; a 5.357, b 5.465, c 19.449, α 96.4, β 92.6, γ 91.0
Co 0.943 0.617 0.870
Co 0.812 0.879 0.325
Mo 0.147 0.786 0.696
Mo 0.607 0.688 0.495
Mo 0.440 0.118 0.869
Mo 0.950 0.092 0.156
Mo 0.634 0.529 0.034
Mo 0.310 0.376 0.321
F 0.905 0.577 0.971
F 0.413 0.603 0.716
F 0.985 0.628 0.771
F 0.756 0.920 0.560
F 0.728 0.303 0.847
F 0.905 0.009 0.711
F 0.290 0.943 0.629
F 0.635 0.825 0.867
F 0.877 0.504 0.476
F 0.250 0.411 0.870
F 0.538 0.215 0.971
F 0.146 0.940 0.891
F 0.489 0.505 0.561
F 0.342 0.037 0.769
F 0.425 0.710 0.984
F 0.728 0.885 0.422
F 0.987 0.558 0.633
F 0.945 0.873 0.227
F 0.739 0.843 0.093
F 0.581 0.584 0.298
F 0.671 0.247 0.193
F 0.226 0.968 0.111
F 0.503 0.083 0.307
F 0.899 0.331 0.083
F 0.110 0.664 0.339
F 0.445 0.422 0.420
F 0.031 0.184 0.347
F 0.410 0.454 0.098
F 0.164 0.331 0.223
F 0.315 0.837 0.479
Co has 6 F at 1.96–2.06 Å; Mo has 6 F at 1.80–2.10 Å.

The lowest states of the two searches for CoMo3F16, in the potential:
group  atoms  Å³/atom  meV/atom
P1        20    14.71       0.0
P1        20    14.72       0.0
P1        40    14.89       0.3
P-1       20    15.09       0.5
P-1       20    15.09       0.5
P-1       20    15.16       0.8
P-1       20    15.16       0.8
P-1       60    15.13       2.6
P1        40    15.16       3.4
P-1       40    14.50       5.9
P-1       20    13.52       6.4
P1        40    14.82       8.3

The lowest of them:
P1; a 5.299, b 5.379, c 10.625, α 76.3, β 89.1, γ 90.0
Co 0.081 0.426 0.995
Mo 0.341 0.357 0.674
Mo 0.846 0.008 0.317
Mo 0.581 0.925 0.996
F 0.468 0.037 0.812
F 0.193 0.515 0.812
F 0.968 0.304 0.177
F 0.693 0.827 0.181
F 0.633 0.487 0.717
F 0.058 0.166 0.698
F 0.125 0.849 0.276
F 0.548 0.173 0.293
F 0.766 0.645 0.957
F 0.879 0.133 0.955
F 0.284 0.714 0.037
F 0.399 0.208 0.034
F 0.483 0.212 0.551
F 0.227 0.635 0.555
F 0.985 0.165 0.434
F 0.729 0.736 0.444
Co has 6 F at 1.97–2.04 Å; Mo has 6 F at 1.80–2.10 Å.

The lowest states of the two searches for CoMo4F18, in the potential:
group   atoms  Å³/atom  meV/atom
P21212     46    13.51       0.0
C222       46    13.36       2.2
P1         23    12.59       2.7
P1         23    12.59       2.7
Pc         46    12.07       3.5
P-1        23    14.27       6.0
Pc         46    12.04       6.6
Cc         46    12.69       8.0
Cc         46    12.54       9.3
P1         23    12.37       9.8
P1         46    12.37      11.1
P21/c      46    13.43      11.4

The lowest of them:
P21212; a 8.498, b 9.256, c 7.903, α 90.0, β 90.0, γ 90.0
Co 2a 0.000 0.000 0.151
Mo 4c 0.337 0.836 0.381
Mo 4c 0.677 0.149 0.883
F 4c 0.200 0.683 0.377
F 4c 0.820 0.297 0.870
F 4c 0.140 0.311 0.871
F 4c 0.810 0.619 0.369
F 4c 0.336 0.489 0.049
F 4c 0.510 0.286 0.840
F 4c 0.504 0.712 0.418
F 2b 0.000 0.500 0.106
F 2b 0.500 0.000 0.373
F 4c 0.824 0.019 0.325
Co has 6 F at 1.98–2.11 Å; Mo has 6 F at 1.83–2.05 Å.

The lowest states of the two searches for Co2Mo3F17, in the potential:
group  atoms  Å³/atom  meV/atom
P1        22    14.01       0.0
Cm        22    12.54       0.1
P1        22    14.13       1.4
P1        22    12.40       2.1
P1        22    14.60       4.0
P1        44    14.05       5.0
P1        22    12.45       5.7
P1        44    14.16       8.5
P1        44    14.83       9.1
P1        44    14.52       9.6
P1        44    14.34       9.6
P1        44    12.74      10.9

The lowest of them:
P1; a 5.520, b 7.778, c 8.149, α 72.1, β 71.2, γ 73.4
Co 0.749 0.038 0.267
Co 0.028 0.654 0.571
Mo 0.319 0.930 0.742
Mo 0.291 0.300 0.939
Mo 0.740 0.532 0.270
F 0.745 0.270 0.351
F 0.163 0.753 0.723
F 0.260 0.833 0.980
F 0.542 0.436 0.808
F 0.076 0.427 0.775
F 0.102 0.476 0.097
F 0.401 0.574 0.444
F 0.908 0.512 0.456
F 0.030 0.106 0.715
F 0.743 0.794 0.204
F 0.020 0.152 0.057
F 0.597 0.549 0.089
F 0.657 0.773 0.717
F 0.438 0.004 0.484
F 0.486 0.159 0.114
F 0.469 0.117 0.775
F 0.998 0.888 0.399
Co has 6 F at 1.91–2.12 Å; Mo has 6 F at 1.80–2.07 Å.

The lowest states of the two searches for Co2Mo3F18, in the potential:
group  atoms  Å³/atom  meV/atom
C2        46    12.93       0.0
P1        23    13.24       1.5
P1        23    13.23       1.5
P1        23    13.23       2.0
P1        23    13.23       2.0
P-1       46    13.23       4.2
P1        23    12.97       4.4
P21       46    12.95       5.1
P1        46    13.24       6.5
P1        23    12.51      19.5
P1        46    13.48      22.0
P1        46    13.45      22.3

The lowest of them:
C2; a 10.679, b 8.543, c 13.572, α 90.0, β 106.1, γ 90.0
Co 4c 0.162 0.333 0.163
Co 2b 0.000 0.838 0.500
Co 2a 0.000 0.839 0.000
Mo 4c 0.167 0.169 0.420
Mo 4c 0.997 0.667 0.249
Mo 4c 0.168 0.169 0.911
F 4c 0.694 0.323 0.565
F 4c 0.537 0.506 0.407
F 4c 0.024 0.674 0.396
F 4c 0.307 0.663 0.440
F 4c 0.116 0.821 0.263
F 4c 0.788 0.520 0.420
F 4c 0.874 0.519 0.236
F 4c 0.047 0.322 0.404
F 4c 0.857 0.163 0.228
F 4c 0.860 0.820 0.235
F 4c 0.126 0.508 0.261
F 4c 0.141 0.180 0.270
F 4c 0.694 0.324 0.066
F 4c 0.537 0.510 0.910
F 4c 0.024 0.676 0.896
F 4c 0.970 0.330 0.101
F 4c 0.803 0.503 0.925
F 4c 0.694 0.676 0.062
Co has 6 F at 1.98–2.10 Å; Mo has 6 F at 1.80–1.99 Å.

The lowest states of the two searches for Co2Mo4F19, in the potential:
group  atoms  Å³/atom  meV/atom
P-1       50    13.38       0.0
P-1       50    13.43       0.1
P1        50    13.67       0.4
P-1       50    13.57       1.6
P-1       50    13.62       1.9
P1        50    13.64       3.0
P1        50    15.25       6.7
P1        50    15.34      10.2
P-1       25    15.15      11.9
P1        50    15.35      12.1
P1        50    15.33      12.8
P1        50    15.61      14.3

The lowest of them:
P-1; a 5.580, b 10.323, c 12.253, α 108.3, β 92.7, γ 90.8
Co 2i 0.976 0.133 0.332
Co 2i 0.501 0.251 0.002
Mo 2i 0.475 0.366 0.321
Mo 2i 0.523 0.120 0.677
Mo 1a 0.000 0.000 0.000
Mo 2i 0.978 0.630 0.333
Mo 1c 0.000 0.500 0.000
F 2i 0.209 0.017 0.638
F 2i 0.020 0.991 0.841
F 2i 0.476 0.136 0.838
F 2i 0.708 0.962 0.656
F 2i 0.501 0.376 0.164
F 2i 0.163 0.264 0.278
F 2i 0.662 0.206 0.282
F 2i 0.836 0.232 0.720
F 2i 0.545 0.139 0.533
F 2i 0.289 0.535 0.350
F 2i 0.706 0.391 0.957
F 2i 0.193 0.831 0.967
F 2i 0.298 0.106 0.039
F 2i 0.998 0.253 0.501
F 2i 0.440 0.362 0.468
F 2i 0.794 0.475 0.365
F 2i 0.029 0.495 0.835
F 2i 0.666 0.709 0.290
F 2i 0.191 0.339 0.967
Co has 6 F at 1.98–2.11 Å; Mo has 6 F at 1.84–2.06 Å.
